# Carrier masses: NiH2BrN, polymorph S4

The nominal charges in NiH2BrN are Ni +2, H +1, Br -1 and N -3.

Band edges (VASP, r²SCAN+U without spin–orbit coupling; interpolated by BoltzTraP2)
| State | Share that it stands for at 300 K | k-points | Valence top (eV) | Conduction bottom (eV) | Gap (eV) | Fit's miss at held-out points (meV) |
| --- | --- | --- | --- | --- | --- | --- |
| S4 | 1.00 | 220 | 2.257 | 3.926 | 1.670 | 0.3 |

Spins
U − J is 2.2 eV on Ni d, as fixed by matching HSE06's moment in this compound. The moments were started parallel, as in the lowest of the calculated orders that fit this cell, and the cell ended with 4.0 μB. That state is kept at every temperature. That parts the two spins' edges by 12 meV for holes and 842 meV for electrons. Once heat disorders the moments both spins would count alike, which can double a band's effective density of states and add up to (k/e) ln 2 to the size of its Seebeck coefficient.

Effective masses at 300 K and a net doping of 10¹⁷ per cm³, in mₑ (BoltzTraP2; the conductivity mass is the harmonic mean of three perpendicular axes; k and [u v w], a lattice direction within 8°, refer to the cell that was run, which may be oblique and unlike the conventional one, and directions in round brackets are Cartesian in its frame; ± is the largest change with a tenth of the k-points left out)
| State | Carriers | Edge at k | Valleys there, with spin | Band's width (eV) | Conductivity mass | Lightest | Heaviest | Density-of-states mass |
| --- | --- | --- | --- | --- | --- | --- | --- | --- |
| S4 | holes | (0.5, 0.5, 0) | 2 | 0.48 | 6.53 ± 0.01 | 2.2 along [1 0 0] | over 30 along (0.01, 0.15, 0.99) | 9.0 |
| S4 | electrons | (0.208, 0.083, −0.354) | 2 | 0.32 | 2.89 ± 0.02 | 1.3 along [1 0 0] | 18 along (−0.02, 0.95, 0.31) | 3.4 |

The undoped crystal, with the gap for atoms at rest as these bands have it
| State | T (K) | Gap (eV) | N_c (per cm³) | N_v (per cm³) | Carriers of each kind (per cm³) |
| --- | --- | --- | --- | --- | --- |
| S4 | 300 | 1.67 | 1.6×10²⁰ | 6.7×10²⁰ | 3.0×10⁶ |
| S4 | 600 | 1.67 | 5.4×10²⁰ | 1.2×10²¹ | 7.8×10¹³ |
| S4 | 900 | 1.67 | 1.0×10²¹ | 1.7×10²¹ | 2.8×10¹⁶ |

No mobility from the Boltzmann equation
For holes and electrons: Moments that heat has disordered would scatter the carriers and change their bands, which this calculation leaves out.

Wall time and hardware
VASP, r²SCAN+U, the density and the bands at 220 k-points, with their fit; 20 atoms; 1904 s on 16 CPUs (Intel Xeon)
BoltzTraP2, four fits of the bands with their transport sums; 20 atoms; 27 s on 4 CPUs (Intel Xeon)
BoltzTraP2, one fit with the sums for the Hall factor; 20 atoms; 12 s on 16 CPUs (AMD EPYC)
